# A search for the first reaction for S1: Zr2Si3Se9O

Its self-consistent runs, the preliminary ones and those for corrections included. Energies and band edges depend on the cutoff and k-points, and different programs and functionals share no zero
| Program | Functional | Cutoff (eV) | Cell | Å³/atom | k-points | Energy (eV) | Pressure (GPa) | Largest force (eV/Å) |
| --- | --- | --- | --- | --- | --- | --- | --- | --- |
| VASP | r2scan+rvv10 (spin) | 500 | Si3O6 | 12.652 | 13 | −88.07432 |  | 0.0494 |
| VASP | r2scan+rvv10 | 600 | Si3O6 | 12.206 | 7 | −88.09408 | −0.076 | 0.0245 |
| VASP | r2scan+rvv10 | 600 | Si3O6 | 12.206 | 27 | −88.09413 | −0.070 | 0.0245 |
| VASP | r2scan+rvv10 (spin) | 500 | Si4Se8 | 28.550 | 8 | −154.07810 |  | 0.0555 |
| VASP | r2scan+rvv10 | 600 | Si4Se8 | 26.765 | 6 | −154.13678 | 0.025 | 0.0063 |
| VASP | r2scan+rvv10 | 600 | Si4Se8 | 26.777 | 6 | −154.13683 | −0.001 | 0.0020 |
| VASP | r2scan+rvv10 | 600 | Si4Se8 | 26.777 | 24 | −154.15526 | 0.006 | 0.0141 |
| VASP | r2scan+rvv10 (spin) | 500 | Zr1Se2 | 26.836 | 12 | −57.31565 |  | 0.0464 |
| VASP | r2scan+rvv10 | 600 | Zr1Se2 | 25.829 | 12 | −57.34751 | −0.023 | 0.0011 |
| VASP | r2scan+rvv10 | 600 | Zr1Se2 | 25.829 | 38 | −57.38262 | −0.198 | 0.0181 |
| VASP | r2scan+rvv10 (spin) | 500 | Si2Se4 | 31.674 | 8 | −76.92326 |  | 0.0597 |
| VASP | r2scan+rvv10 | 600 | Si2Se4 | 28.003 | 8 | −76.99636 | 0.027 | 0.0018 |
| VASP | r2scan+rvv10 | 600 | Si2Se4 | 28.027 | 8 | −76.99661 | 0.007 | 0.0023 |
| VASP | r2scan+rvv10 | 600 | Si2Se4 | 28.027 | 27 | −76.99295 | 0.039 | 0.0080 |
| VASP | r2scan+rvv10 | 600 | S1H2 | 650.000 | 1 | −14.82476 | −0.001 | 0.0001 |
| VASP | r2scan+rvv10 | 600 | S1H2 | 650.000 | 1 | −14.82476 | −0.001 | 0.0002 |
| VASP | r2scan+rvv10 (spin) | 500 | H16S8 | 15.047 | 6 | −121.36924 |  | 0.0633 |
| VASP | r2scan+rvv10 | 600 | H16S8 | 14.144 | 5 | −121.42467 | 0.048 | 0.0147 |
| VASP | r2scan+rvv10 | 600 | H16S8 | 14.144 | 22 | −121.47370 | −0.056 | 0.0330 |
| VASP | r2scan+rvv10 (spin) | 500 | H16S8 | 15.201 | 6 | −121.22484 |  | 0.0762 |
| VASP | r2scan+rvv10 | 600 | H16S8 | 14.161 | 5 | −121.29077 | 0.044 | 0.0119 |
| VASP | r2scan+rvv10 | 600 | H16S8 | 14.161 | 18 | −121.34295 | −0.082 | 0.0295 |
| VASP | r2scan+rvv10 (spin) | 500 | H32S16 | 16.166 | 4 | −241.89515 |  | 0.0505 |
| VASP | r2scan+rvv10 | 600 | H32S16 | 14.954 | 3 | −242.28017 | 0.016 | 0.0395 |
| VASP | r2scan+rvv10 | 600 | H32S16 | 14.986 | 3 | −242.28068 | −0.014 | 0.0180 |
| VASP | r2scan+rvv10 | 600 | H32S16 | 14.986 | 11 | −242.31363 | −0.084 | 0.0159 |
| VASP | r2scan+rvv10 (spin) | 500 | Si4S8 | 24.853 | 9 | −106.35600 |  | 0.0833 |
| VASP | r2scan+rvv10 | 600 | Si4S8 | 22.899 | 6 | −106.43515 | 0.018 | 0.0068 |
| VASP | r2scan+rvv10 | 600 | Si4S8 | 22.821 | 7 | −106.44437 | 0.020 | 0.0029 |
| VASP | r2scan+rvv10 | 600 | Si4S8 | 22.821 | 28 | −106.44899 | 0.082 | 0.0063 |
| VASP | r2scan+rvv10 (spin) | 500 | Zr2Se6 | 26.051 | 10 | −143.47359 |  | 0.1313 |
| VASP | r2scan+rvv10 | 600 | Zr2Se6 | 24.148 | 10 | −143.61318 | −0.040 | 0.0066 |
| VASP | r2scan+rvv10 | 600 | Zr2Se6 | 24.148 | 46 | −143.61090 | −0.003 | 0.0160 |
| VASP | r2scan+rvv10 | 600 | Zr2Se6 | 24.148 | 39 | −143.61198 | −0.009 | 0.0149 |
| VASP | r2scan+rvv10 (spin) | 500 | S2Se4Zr2 | 23.971 | 10 | −131.56021 |  | 0.1020 |
| VASP | r2scan+rvv10 | 600 | S2Se4Zr2 | 22.263 | 8 | −131.82556 | 0.043 | 0.0395 |
| VASP | r2scan+rvv10 | 600 | S2Se4Zr2 | 22.263 | 39 | −131.54073 | 0.479 | 0.5648 |
| VASP | r2scan+rvv10 | 600 | S2Se4Zr2 | 22.788 | 39 | −131.65201 | −0.012 | 0.0163 |
